# More states and competing phases in DFT: Rb9Ca5Sn4H27

DFT here is VASP in r²SCAN+rVV10.

Rb2CaSnH4, as DFT relaxed it:
Pm; a 4.754, b 4.616, c 16.142, α 90.0, β 98.2, γ 90.0
Rb 1a 0.370 0.000 0.148
Rb 1b 0.203 0.500 0.869
Rb 1a 0.489 0.000 0.414
Rb 1a 0.622 0.000 0.684
Ca 1b 0.922 0.500 0.275
Ca 1b 0.057 0.500 0.553
Sn 1b 0.841 0.500 0.061
Sn 1a 0.730 0.000 0.950
H 1b 0.212 0.500 0.050
H 1a 0.359 0.000 0.962
H 1b 0.425 0.500 0.279
H 1a 0.057 0.000 0.553
H 1b 0.557 0.500 0.553
H 1b 0.988 0.500 0.414
H 1a 0.925 0.000 0.279
H 1b 0.124 0.500 0.693
Rb has 4 to 12 H at 2.80–3.33 Å; Ca has 5 or 6 H at 2.21–2.38 Å; Sn has 1 H at 1.80 Å.

The relaxation of Rb2CaSnH4 on the coarser k-mesh, printed by the script:
step   energy/eV  volume/Å³  force/(eV/Å)  pressure/GPa  cycles
   1  -168.98321    345.047        0.1103         0.419      27
   2  -168.98866    351.992        0.1137        -0.011      20
   3  -168.99354    350.571        0.0092         -0.05      23

VASP's OSZICAR for Rb2CaSnH4, on the final 5×5×2 k-mesh:
       N       E                     dE             d eps       ncg     rms          rms(c)
DAV:   1    -0.169016343263E+03   -0.16902E+03   -0.67786E-04  4224   0.147E-01    0.437E-01
DAV:   2    -0.169016347797E+03   -0.45339E-05   -0.52961E-05  3008   0.491E-02    0.451E-01
DAV:   3    -0.169016351936E+03   -0.41390E-05   -0.20383E-05  3384   0.462E-02    0.747E-01
DAV:   4    -0.169016345582E+03    0.63543E-05   -0.27185E-05  3136   0.625E-02    0.122E-01
DAV:   5    -0.169016345791E+03   -0.20889E-06   -0.56032E-06  2456   0.337E-02
   1 F= -.16901635E+03 E0= -.16901635E+03  d E =-.241797E-15

Rb2CaSnH6, as DFT relaxed it:
P1; a 7.894, b 7.897, c 13.364, α 94.6, β 95.9, γ 111.2
Rb 0.248 0.831 0.117
Rb 0.032 0.828 0.631
Rb 0.447 0.749 0.381
Rb 0.452 0.536 0.883
Rb 0.754 0.338 0.112
Rb 0.523 0.322 0.625
Rb 0.958 0.269 0.368
Rb 0.944 0.025 0.886
Ca 0.250 0.346 0.115
Ca 0.437 0.040 0.884
Ca 0.748 0.843 0.121
Ca 0.936 0.534 0.872
Sn 0.526 0.849 0.669
Sn 0.911 0.747 0.346
Sn 0.038 0.326 0.651
Sn 0.437 0.235 0.326
H 0.714 0.913 0.599
H 0.608 0.933 0.991
H 0.858 0.682 0.009
H 0.276 0.009 0.331
H 0.399 0.930 0.576
H 0.498 0.591 0.107
H 0.185 0.795 0.892
H 0.343 0.335 0.423
H 0.422 0.625 0.600
H 0.145 0.497 0.224
H 0.278 0.148 0.779
H 0.077 0.684 0.419
H 0.870 0.258 0.738
H 0.099 0.419 0.981
H 0.358 0.178 0.015
H 0.738 0.613 0.417
H 0.899 0.431 0.583
H 0.005 0.090 0.122
H 0.684 0.298 0.892
H 0.954 0.943 0.436
H 0.144 0.536 0.739
H 0.640 0.993 0.232
H 0.772 0.647 0.768
H 0.601 0.211 0.419
Rb has 7 to 10 H at 2.78–3.48 Å; Ca has 5 or 7 H at 2.21–2.56 Å; Sn has 3 H at 1.77–1.82 Å.

The relaxation of Rb2CaSnH6 on the coarser k-mesh, printed by the script:
step   energy/eV  volume/Å³  force/(eV/Å)  pressure/GPa  cycles
   1   -364.2149    761.239        0.2176         0.255      18
   2  -364.20965    776.563        0.2255        -0.056      24
   3  -364.23141    766.362        0.0353        -0.053      26

VASP's OSZICAR for Rb2CaSnH6, on the final 3×3×2 k-mesh:
       N       E                     dE             d eps       ncg     rms          rms(c)
DAV:   1    -0.364158040557E+03   -0.36416E+03   -0.11608E+01  5272   0.200E+01    0.153E+02
DAV:   2    -0.364285403724E+03   -0.12736E+00   -0.29882E+00  5760   0.158E+01    0.994E+01
DAV:   3    -0.364213864981E+03    0.71539E-01   -0.64901E-01  5720   0.102E+01    0.187E+01
DAV:   4    -0.364229537439E+03   -0.15672E-01   -0.31781E-01  5760   0.276E+00    0.123E+01
DAV:   5    -0.364246110884E+03   -0.16573E-01   -0.12846E-01  5760   0.243E+00    0.206E+01
DAV:   6    -0.364251372226E+03   -0.52613E-02   -0.58389E-02  5760   0.132E+00    0.245E+01
DAV:   7    -0.364254192395E+03   -0.28202E-02   -0.29877E-02  5760   0.114E+00    0.258E+01
DAV:   8    -0.364273026136E+03   -0.18834E-01   -0.39731E-02  5648   0.115E+00    0.348E+01
DAV:   9    -0.364235810893E+03    0.37215E-01   -0.81172E-02  5256   0.182E+00    0.129E+01
DAV:  10    -0.364236798304E+03   -0.98741E-03   -0.14942E-02  5576   0.870E-01    0.112E+01
DAV:  11    -0.364237345883E+03   -0.54758E-03   -0.59970E-03  5752   0.548E-01    0.881E+00
DAV:  12    -0.364237557902E+03   -0.21202E-03   -0.31633E-03  5760   0.282E-01    0.719E+00
DAV:  13    -0.364237708533E+03   -0.15063E-03   -0.15751E-03  5400   0.215E-01    0.647E+00
DAV:  14    -0.364237395131E+03    0.31340E-03   -0.23768E-03  5712   0.198E-01    0.331E+00
DAV:  15    -0.364237375215E+03    0.19916E-04   -0.18735E-03  4728   0.206E-01    0.153E+00
DAV:  16    -0.364237486044E+03   -0.11083E-03   -0.12567E-03  4296   0.145E-01    0.798E-01
DAV:  17    -0.364237571158E+03   -0.85113E-04   -0.89403E-04  3864   0.144E-01    0.116E-01
DAV:  18    -0.364237627640E+03   -0.56482E-04   -0.55637E-04  3480   0.106E-01    0.220E-01
DAV:  19    -0.364237655167E+03   -0.27527E-04   -0.32432E-04  2904   0.969E-02    0.350E-01
DAV:  20    -0.364237659944E+03   -0.47769E-05   -0.15786E-04  2696   0.741E-02    0.322E-01
DAV:  21    -0.364237660599E+03   -0.65498E-06   -0.72709E-05  2640   0.623E-02
   1 F= -.36423766E+03 E0= -.36423766E+03  d E =-.241966E-34

Rb3Ca2SnH9, as DFT relaxed it:
P1; a 4.554, b 9.075, c 27.717, α 88.5, β 88.1, γ 89.9
Rb 0.459 0.595 0.433
Rb 0.476 0.495 0.080
Rb 0.445 0.534 0.243
Rb 0.509 0.511 0.919
Rb 0.577 0.504 0.596
Rb 0.542 0.525 0.758
Rb 0.397 0.035 0.391
Rb 0.476 0.002 0.080
Rb 0.454 0.947 0.237
Rb 0.509 0.011 0.919
Rb 0.578 0.086 0.595
Rb 0.542 0.024 0.758
Ca 0.993 0.755 0.998
Ca 0.961 0.742 0.156
Ca 0.026 0.768 0.837
Ca 0.058 0.781 0.674
Ca 0.992 0.255 0.001
Ca 0.958 0.243 0.166
Ca 0.026 0.267 0.840
Ca 0.059 0.282 0.680
Sn 0.954 0.725 0.334
Sn 0.052 0.789 0.532
Sn 0.929 0.231 0.297
Sn 0.853 0.254 0.471
H 0.566 0.769 0.332
H 0.046 0.911 0.317
H 0.936 0.792 0.399
H 0.493 0.755 0.997
H 0.993 0.504 0.999
H 0.977 0.748 0.077
H 0.461 0.742 0.157
H 0.961 0.492 0.157
H 0.939 0.738 0.237
H 0.526 0.768 0.836
H 0.026 0.518 0.838
H 0.009 0.761 0.917
H 0.662 0.799 0.547
H 0.102 0.963 0.558
H 0.096 0.701 0.592
H 0.559 0.781 0.671
H 0.057 0.533 0.681
H 0.042 0.779 0.755
H 0.534 0.223 0.289
H 0.949 0.376 0.252
H 0.603 0.302 0.424
H 0.492 0.255 0.001
H 0.993 0.006 0.999
H 0.975 0.249 0.083
H 0.458 0.242 0.168
H 0.960 0.993 0.156
H 0.970 0.115 0.245
H 0.526 0.268 0.840
H 0.026 0.017 0.839
H 0.009 0.262 0.920
H 0.577 0.307 0.515
H 0.985 0.439 0.469
H 0.075 0.299 0.600
H 0.558 0.282 0.681
H 0.058 0.030 0.676
H 0.042 0.270 0.760
Rb has 6 to 12 H at 2.68–3.32 Å; Ca has 6 or 7 H at 2.18–2.69 Å; Sn has 3 H at 1.77–1.89 Å.

The relaxation of Rb3Ca2SnH9 on the coarser k-mesh, printed by the script:
step   energy/eV  volume/Å³  force/(eV/Å)  pressure/GPa  cycles
   1  -525.48777   1141.078        0.1873         0.217      13
   2  -525.48168   1164.047        0.1935        -0.129       5
   3  -525.50999    1147.17        0.0382        -0.035      35
   4  -525.58319    1147.17        0.1601        -0.038      26
   5   -525.5587   1124.375        0.1726         0.323      29
   6  -525.60247   1144.465        0.0324        -0.034       5

VASP's OSZICAR for Rb3Ca2SnH9, on the final 5×3×1 k-mesh:
       N       E                     dE             d eps       ncg     rms          rms(c)
DAV:   1    -0.525602449308E+03   -0.52560E+03   -0.22574E-03  5940   0.136E-01    0.514E-01
DAV:   2    -0.525602470375E+03   -0.21067E-04   -0.21551E-04  4280   0.111E-01    0.477E-01
DAV:   3    -0.525602472305E+03   -0.19304E-05   -0.33441E-05  3620   0.449E-02    0.334E-01
DAV:   4    -0.525602470123E+03    0.21817E-05   -0.57970E-05  3800   0.509E-02    0.207E-01
DAV:   5    -0.525602473119E+03   -0.29953E-05   -0.20549E-05  2840   0.446E-02
   1 F= -.52560247E+03 E0= -.52560247E+03  d E =-.217561E-24

RbSnH3, as DFT relaxed it:
P21/m; a 5.637, b 4.722, c 7.826, α 90.0, β 110.5, γ 90.0
Rb 2e 0.338 0.750 0.730
Sn 2e 0.928 0.250 0.873
H 2e 0.440 0.250 0.550
H 2e 0.612 0.250 0.885
H 2e 0.313 0.250 0.472
Rb has 9 H at 2.85–3.08 Å; Sn has 1 H at 1.81 Å; H–H contacts of 0.76 Å.

The relaxation of RbSnH3 on the coarser k-mesh, printed by the script:
step   energy/eV  volume/Å³  force/(eV/Å)  pressure/GPa  cycles
   1  -102.39524     192.89        0.1253         0.463      16
   2  -102.39508    196.771        0.1245         0.215      18
   3  -102.40749     194.92        0.0323        -0.048      17
   4  -102.40766    195.092        0.0186        -0.072      20

VASP's OSZICAR for RbSnH3, on the final 5×5×3 k-mesh:
       N       E                     dE             d eps       ncg     rms          rms(c)
DAV:   1    -0.102409330324E+03   -0.10241E+03   -0.11490E+00  3200   0.130E+01    0.912E+00
DAV:   2    -0.102426258164E+03   -0.16928E-01   -0.14860E-01  3728   0.299E+00    0.780E+00
DAV:   3    -0.102435182472E+03   -0.89243E-02   -0.13587E-01  3344   0.212E+00    0.174E+01
DAV:   4    -0.102432105782E+03    0.30767E-02   -0.63845E-02  3424   0.197E+00    0.565E-01
DAV:   5    -0.102433303938E+03   -0.11982E-02   -0.12588E-02  3208   0.554E-01    0.378E+00
DAV:   6    -0.102434657104E+03   -0.13532E-02   -0.44286E-03  3352   0.352E-01    0.121E-01
DAV:   7    -0.102434700879E+03   -0.43775E-04   -0.60395E-04  3552   0.174E-01    0.476E-01
DAV:   8    -0.102434644885E+03    0.55994E-04   -0.12748E-04  3496   0.854E-02    0.520E-01
DAV:   9    -0.102434642060E+03    0.28247E-05   -0.13482E-05  2632   0.244E-02
   1 F= -.10243464E+03 E0= -.10243464E+03  d E =-.176492E-29

RbH, as DFT relaxed it:
Fm-3m; a 5.955, b 5.955, c 5.955, α 90.0, β 90.0, γ 90.0
Rb 4b 0.500 0.000 0.000
H 4a 0.000 0.000 0.000
Rb has 6 H at 2.98 Å.

The relaxation of RbH on the coarser k-mesh, printed by the script:
step  energy/eV  volume/Å³  force/(eV/Å)  pressure/GPa  cycles
   1  -19.82947     54.221             0        -0.342       7
   2  -19.83082     53.143             0        -0.102      11
   3   -19.8309     52.795             0         -0.02      10

VASP's OSZICAR for RbH, on the final 7×7×7 k-mesh:
       N       E                     dE             d eps       ncg     rms          rms(c)
DAV:   1    -0.198299665491E+02   -0.19830E+02   -0.23720E-01  1328   0.146E+00    0.726E+00
DAV:   2    -0.198305303697E+02   -0.56382E-03   -0.28124E-02  1984   0.461E-01    0.305E+00
DAV:   3    -0.198308704140E+02   -0.34004E-03   -0.82600E-03  1888   0.212E-01    0.361E+00
DAV:   4    -0.198311683169E+02   -0.29790E-03   -0.75408E-03  1952   0.165E-01    0.445E+00
DAV:   5    -0.198307889438E+02    0.37937E-03   -0.36602E-03  1968   0.142E-01    0.109E-01
DAV:   6    -0.198308037908E+02   -0.14847E-04   -0.12702E-05  2048   0.128E-02    0.103E-01
DAV:   7    -0.198308031911E+02    0.59965E-06   -0.81599E-07  1872   0.219E-03
   1 F= -.19830803E+02 E0= -.19830803E+02  d E =-.141753E-44
